# Powder patterns and thermal motion: Sm4Au3Br11, polymorph S7

DFT here is VASP in r²SCAN+rVV10.

The nominal charges in Sm4Au3Br11 are Sm +2, Au +1 and Br -1.

Conventional cell of polymorph S7 at 300 K, from DFT's static cell and the learned potential's expansion by zero-point and thermal motion together
| Space group | a (Å) | b | c | α (°) | β | γ |
| --- | --- | --- | --- | --- | --- | --- |
| P-1 | 7.421 | 8.310 | 17.103 | 95.2 | 93.6 | 93.4 |

Its highest X-ray peaks from 2θ = 3.1° to 70°, simulated for a wavelength of 1.5406 Å and lines 0.12° wide, each given by the reflection that adds the most at its top, and how far the learned potential's own cell would shift that
| h k l | d (Å) | 2θ (°) | Peak's height (highest = 100) | Shift in 2θ (°) |
| --- | --- | --- | --- | --- |
| 0 0 1 | 16.992 | 5.20 | 100 | 0.06 |
| 0 0 2 | 8.496 | 10.40 | 21 | 0.12 |
| 1 0 0 | 7.390 | 11.97 | 20 | 0.02 |
| 0 2 4 | 2.829 | 31.61 | 14 | 0.35 |
| 2 −2 1 | 2.816 | 31.76 | 14 | 0.18 |
| 1 0 −6 | 2.707 | 33.07 | 15 | 0.34 |

Mean square displacements in S7 at 300 K, in the learned potential (Å²)
| Br | Sm | Au |
| --- | --- | --- |
| 0.0166 | 0.0142 | 0.0170 |

Limits and warnings
Texture, absorption, anomalous scattering and diffuse scattering are left out.
The neutron pattern is the nuclei's alone, with no magnetic lines.
Neutrons are strongly absorbed by natural Sm, and that absorption is left out.
In S7 42% of the rms force at 600 K isn't harmonic, so its values at that temperature and above are rough.
No separate long-range electric term is added to the phonons, so the splitting of longitudinal from transverse optical modes is missing at Γ and rough near it.


DFT did not finish relaxing S7, so its peaks' angles, and their shifts in the learned potential's cell, are for a cell that isn't
  at DFT's minimum.